# The study of self-trapping for S2: SbWS4F

Its other runs
| Program | Run | Functional | Cutoff or basis | Atoms | k-mesh | Energy (eV) | Levels round the gap (eV) |
| --- | --- | --- | --- | --- | --- | --- | --- |
| VASP | supercell | pbesol | 300 eV | 84 | one point | −526.34844 | 3.594 3.650 5.598 5.648 |
| VASP | supercell | r2scan+rvv10 | 420 eV | 84 | one point | −1409.89164 | 3.474 3.512 5.683 5.721 |
| VASP | supercell distorted for a carrier | pbesol | 300 eV | 84 | one point | −525.94603 | 3.765 4.362 5.516 5.570 |
| VASP | supercell distorted for a carrier | pbesol | 300 eV | 84 | one point | −525.92452 | 3.730 4.374 5.521 5.571 |
| VASP | supercell distorted for a carrier | pbesol | 300 eV | 84 | one point | −525.91882 | 3.745 4.382 5.515 5.567 |
| VASP | supercell distorted for a carrier | pbesol | 300 eV | 84 | one point | −525.95018 | 3.747 4.355 5.516 5.566 |
| VASP | supercell distorted for a carrier | pbesol | 300 eV | 84 | one point | −525.92219 | 3.732 4.377 5.519 5.568 |
| VASP | supercell distorted for a carrier | pbesol | 300 eV | 84 | one point | −525.95040 | 3.751 4.356 5.519 5.569 |
| VASP | supercell distorted for a carrier | r2scan+rvv10 | 420 eV | 84 | one point | −1409.45988 | 3.601 4.178 5.626 5.674 |
| VASP | supercell | pbesol | 300 eV | 84 | one point | −526.34792 | 3.612 3.663 5.595 5.642 |
| VASP | supercell distorted for a carrier | pbesol | 300 eV | 84 | one point | −526.08728 | 4.021 4.099 5.520 5.575 |
| VASP | supercell distorted for a carrier | pbesol | 300 eV | 84 | one point | −526.11117 | 4.004 4.101 5.516 5.566 |
| VASP | supercell distorted for a carrier | r2scan+rvv10 | 420 eV | 84 | one point | −1409.64339 | 3.834 3.895 5.628 5.673 |
